# A search for the whole electrode reaction for F2-1: ZrTa2In3F23

Its self-consistent runs, the preliminary ones and those for corrections included. Energies and band edges depend on the cutoff and k-points, and different programs and functionals share no zero
| Program | Functional | Cutoff (eV) | Cell | Å³/atom | k-points | Energy (eV) | Pressure (GPa) | Largest force (eV/Å) |
| --- | --- | --- | --- | --- | --- | --- | --- | --- |
| VASP | r2scan+rvv10 (spin) | 500 | In2F6 | 14.579 | 10 | −83.92895 |  | 0.0015 |
| VASP | r2scan+rvv10 | 600 | In2F6 | 13.988 | 6 | −83.92768 | −0.012 | 0.0068 |
| VASP | r2scan+rvv10 | 600 | In2F6 | 13.988 | 28 | −83.92786 | −0.014 | 0.0053 |
| VASP | r2scan+rvv10 (spin) | 500 | Ta4F20 | 15.264 | 8 | −342.43055 |  | 0.1129 |
| VASP | r2scan+rvv10 | 600 | Ta4F20 | 13.170 | 6 | −342.61876 | 0.038 | 0.0052 |
| VASP | r2scan+rvv10 | 600 | Ta4F20 | 13.170 | 24 | −342.61933 | 0.047 | 0.0048 |
| VASP | r2scan+rvv10 (spin) | 500 | Zr6In2F30 | 12.438 | 6 | −420.26617 |  | 0.0765 |
| VASP | r2scan+rvv10 | 600 | Zr6In2F30 | 12.275 | 4 | −420.28936 | −0.034 | 0.0046 |
| VASP | r2scan+rvv10 | 600 | Zr6In2F30 | 12.275 | 12 | −420.28766 | −0.033 | 0.0045 |
| VASP | r2scan+rvv10 (spin) | 500 | In4F12 | 11.541 | 10 | −167.97081 |  | 0.0857 |
| VASP | r2scan+rvv10 | 600 | In4F12 | 11.228 | 10 | −167.97014 | −0.034 | 0.0046 |
| VASP | r2scan+rvv10 | 600 | In4F12 | 11.228 | 30 | −167.97254 | 0.016 | 0.0064 |
| VASP | r2scan+rvv10 (spin) | 500 | Li1F1 | 8.176 | 20 | −13.27824 |  | 0.0000 |
| VASP | r2scan+rvv10 | 600 | Li1F1 | 7.865 | 16 | −13.28396 | 0.098 | 0.0000 |
| VASP | r2scan+rvv10 | 600 | Li1F1 | 7.865 | 56 | −13.28395 | −0.220 | 0.0000 |
| VASP | r2scan+rvv10 (spin) | 500 | Li26In6 | 18.285 | 3 | −246.64157 |  | 0.0926 |
| VASP | r2scan+rvv10 | 600 | Li26In6 | 18.186 | 3 | −246.94818 | 0.023 | 0.0075 |
| VASP | r2scan+rvv10 | 600 | Li26In6 | 18.186 | 10 | −246.63064 | −0.139 | 0.0347 |
| VASP | r2scan+rvv10 (spin) | 500 | Zr3In1 | 22.283 | 8 | −96.34040 |  | 0.0000 |
| VASP | r2scan+rvv10 (spin) | 600 | Zr3In1 | 22.107 | 10 | −96.49437 | 0.121 | 0.0000 |
| VASP | r2scan+rvv10 (spin) | 600 | Zr3In1 | 22.106 | 10 | −96.49437 | 0.117 | 0.0000 |
| VASP | r2scan+rvv10 (spin) | 500 | Zr3In1 | 22.107 | 19 | −96.42311 |  | 0.0000 |
| VASP | r2scan+rvv10 | 500 | Zr3In1 | 22.107 | 19 | −96.42311 |  | 0.0000 |
| VASP | r2scan+rvv10 | 600 | Zr3In1 | 22.107 | 60 | −96.50270 | −0.199 | 0.0000 |
| VASP | r2scan+rvv10 (spin) | 500 | Ta30 | 18.439 | 5 | −1521.45746 |  | 0.0846 |
| VASP | r2scan+rvv10 | 600 | Ta30 | 18.267 | 7 | −1521.84155 | −0.011 | 0.0128 |
| VASP | r2scan+rvv10 (spin) | 500 | Ta30 | 18.267 | 12 | −1521.55461 |  | 0.0530 |
| VASP | r2scan+rvv10 | 500 | Ta30 | 18.267 | 12 | −1521.55463 |  | 0.0527 |
| VASP | r2scan+rvv10 | 600 | Ta30 | 18.267 | 18 | −1521.74567 | −0.029 | 0.0365 |
| VASP | r2scan+rvv10 (spin) | 500 | Li4In2 | 18.707 | 16 | −62.73300 |  | 0.0625 |
| VASP | r2scan+rvv10 | 600 | Li4In2 | 18.393 | 24 | −62.84043 | −0.025 | 0.0091 |
| VASP | r2scan+rvv10 | 600 | Li4In2 | 18.393 | 80 | −62.80796 | −0.066 | 0.0247 |
| VASP | r2scan+rvv10 (spin) | 500 | Zr10In6 | 22.489 | 8 | −382.79122 |  | 0.1489 |
| VASP | r2scan+rvv10 (spin) | 600 | Zr10In6 | 22.563 | 8 | −383.03536 | 0.026 | 0.0158 |
| VASP | r2scan+rvv10 | 500 | Zr10In6 | 22.563 | 15 | −382.36073 |  | 0.1455 |
| VASP | r2scan+rvv10 (spin) | 500 | Zr10In6 | 22.563 | 15 | −382.82716 |  | 0.0553 |
| VASP | r2scan+rvv10 (spin) | 500 | Zr10In6 | 22.563 | 15 | −382.36033 |  | 0.1464 |
| VASP | r2scan+rvv10 (spin) | 500 | Zr10In6 | 22.563 | 15 | −382.45321 |  | 0.0899 |
| VASP | r2scan+rvv10 (spin) | 500 | Zr10In6 | 22.563 | 15 | −382.46983 |  | 0.1329 |
| VASP | r2scan+rvv10 (spin) | 500 | Zr20In12 | 22.563 | 12 | −765.49316 |  | 0.0656 |
| VASP | r2scan+rvv10 (spin) | 500 | Zr10In6 | 22.563 | 17 | −382.82130 |  | 0.0472 |
| VASP | r2scan+rvv10 (spin) | 500 | Zr20In12 | 22.563 | 12 | −764.87925 |  | 0.1881 |
| VASP | r2scan+rvv10 (spin) | 600 | Zr10In6 | 22.563 | 26 | −383.04211 | 0.043 | 0.0339 |
